# The sliding calculation for S1: LiSn2Pd2Cl9

Its self-consistent runs
| Program | Functional | Cutoff (eV) | Cell | Å³/atom | k-points | Energy (eV) | Pressure (GPa) | Largest force (eV/Å) |
| --- | --- | --- | --- | --- | --- | --- | --- | --- |
| VASP | r2scan+rvv10 | 600 | Li1Pd2Sn2Cl9 | 26.305 | 31 | −161.87544 | 0.068 | 0.0154 |
| VASP | r2scan+rvv10 | 600 | Li1Pd2Sn2Cl9 | 29.282 | 31 | −160.70462 | 1.071 | 2.5785 |
| VASP | r2scan+rvv10 | 600 | Li1Pd2Sn2Cl9 | 27.003 | 31 | −161.85910 | −0.098 | 0.0732 |
| VASP | r2scan+rvv10 | 600 | Li1Pd2Sn2Cl9 | 31.891 | 31 | −161.35904 | 0.026 | 0.5719 |
| VASP | r2scan+rvv10 | 600 | Li1Pd2Sn2Cl9 | 32.784 | 31 | −161.38218 | −0.062 | 0.3746 |
| VASP | r2scan+rvv10 | 600 | Li1Pd2Sn2Cl9 | 27.328 | 31 | −161.45053 | 0.425 | 0.7612 |
| VASP | r2scan+rvv10 | 600 | Li1Pd2Sn2Cl9 | 28.649 | 31 | −161.57484 | 0.013 | 0.3864 |
| VASP | r2scan+rvv10 | 600 | Li1Pd2Sn2Cl9 | 29.179 | 31 | −161.58166 | −0.077 | 0.3033 |
| VASP | r2scan+rvv10 | 600 | Li1Pd2Sn2Cl9 | 30.724 | 31 | −160.33262 | 1.258 | 3.4444 |
| VASP | r2scan+rvv10 | 600 | Li1Pd2Sn2Cl9 | 33.515 | 31 | −161.25307 | 0.089 | 0.6284 |
| VASP | r2scan+rvv10 | 600 | Li1Pd2Sn2Cl9 | 34.957 | 31 | −161.30659 | −0.045 | 0.3089 |
| VASP | r2scan+rvv10 | 600 | Li1Pd2Sn2Cl9 | 28.817 | 31 | −160.61271 | 1.120 | 2.9736 |
| VASP | r2scan+rvv10 | 600 | Li1Pd2Sn2Cl9 | 31.552 | 31 | −161.36039 | 0.026 | 0.5739 |
| VASP | r2scan+rvv10 | 600 | Li1Pd2Sn2Cl9 | 32.519 | 31 | −161.38641 | −0.071 | 0.3594 |
| VASP | r2scan+rvv10 | 600 | Li1Pd2Sn2Cl9 | 27.049 | 31 | −161.54246 | 0.326 | 0.4446 |
| VASP | r2scan+rvv10 | 600 | Li1Pd2Sn2Cl9 | 28.212 | 31 | −161.62938 | −0.023 | 0.2783 |
| VASP | r2scan+rvv10 | 600 | Li1Pd2Sn2Cl9 | 27.514 | 31 | −161.16031 | 0.730 | 1.0344 |
| VASP | r2scan+rvv10 | 600 | Li1Pd2Sn2Cl9 | 29.663 | 31 | −161.51429 | −0.067 | 0.1940 |
| VASP | r2scan+rvv10 | 600 | Li1Pd2Sn2Cl9 | 28.212 | 31 | −161.21388 | 0.611 | 1.3454 |
| VASP | r2scan+rvv10 | 600 | Li1Pd2Sn2Cl9 | 29.812 | 31 | −161.43678 | 0.108 | 0.6597 |
| VASP | r2scan+rvv10 | 600 | Li1Pd2Sn2Cl9 | 31.268 | 31 | −161.46660 | −0.076 | 0.3575 |
| VASP | r2scan+rvv10 | 600 | Li1Pd2Sn2Cl9 | 28.398 | 31 | −161.08224 | 0.748 | 1.8419 |
| VASP | r2scan+rvv10 | 600 | Li1Pd2Sn2Cl9 | 30.231 | 31 | −161.39509 | 0.130 | 0.7723 |
| VASP | r2scan+rvv10 | 600 | Li1Pd2Sn2Cl9 | 32.022 | 31 | −161.43493 | −0.079 | 0.3531 |
| VASP | r2scan+rvv10 | 600 | Li1Pd2Sn2Cl9 | 31.542 | 31 | −161.43765 | −0.049 | 0.4253 |
| VASP | r2scan+rvv10 | 600 | Li1Pd2Sn2Cl9 | 27.607 | 31 | −161.10255 | 0.758 | 1.9072 |
| VASP | r2scan+rvv10 | 600 | Li1Pd2Sn2Cl9 | 29.752 | 31 | −161.48403 | −0.031 | 0.5691 |
| VASP | r2scan+rvv10 | 600 | Li1Pd2Sn2Cl9 | 30.328 | 31 | −161.49392 | −0.103 | 0.4292 |
| VASP | r2scan+rvv10 | 600 | Li1Pd2Sn2Cl9 | 27.793 | 31 | −161.31261 | 0.559 | 1.5359 |
| VASP | r2scan+rvv10 | 600 | Li1Pd2Sn2Cl9 | 29.165 | 31 | −161.46946 | 0.130 | 0.7915 |
| VASP | r2scan+rvv10 | 600 | Li1Pd2Sn2Cl9 | 30.580 | 31 | −161.49476 | −0.067 | 0.3915 |
| VASP | r2scan+rvv10 | 600 | Li1Pd2Sn2Cl9 | 28.258 | 31 | −161.23060 | 0.646 | 0.9399 |
| VASP | r2scan+rvv10 | 600 | Li1Pd2Sn2Cl9 | 30.045 | 31 | −161.48295 | 0.036 | 0.3645 |
| VASP | r2scan+rvv10 | 600 | Li1Pd2Sn2Cl9 | 30.719 | 31 | −161.49487 | −0.057 | 0.2863 |
| VASP | r2scan+rvv10 | 600 | Li1Pd2Sn2Cl9 | 28.398 | 31 | −160.88392 | 0.941 | 2.1607 |
| VASP | r2scan+rvv10 | 600 | Li1Pd2Sn2Cl9 | 30.738 | 31 | −161.39782 | 0.047 | 0.6446 |
| VASP | r2scan+rvv10 | 600 | Li1Pd2Sn2Cl9 | 31.817 | 31 | −161.42462 | −0.075 | 0.3999 |
| VASP | r2scan+rvv10 | 600 | Li1Pd2Sn2Cl9 | 28.538 | 31 | −161.05774 | 0.696 | 2.0197 |
| VASP | r2scan+rvv10 | 600 | Li1Pd2Sn2Cl9 | 30.338 | 31 | −161.36551 | 0.123 | 0.7794 |
| VASP | r2scan+rvv10 | 600 | Li1Pd2Sn2Cl9 | 32.519 | 31 | −161.41025 | −0.097 | 0.2539 |
| VASP | r2scan+rvv10 | 600 | Li1Pd2Sn2Cl9 | 31.780 | 31 | −161.41596 | −0.055 | 0.3502 |
| VASP | r2scan+rvv10 | 600 | Li1Pd2Sn2Cl9 | 27.793 | 31 | −161.24427 | 0.647 | 1.4539 |
| VASP | r2scan+rvv10 | 600 | Li1Pd2Sn2Cl9 | 29.519 | 31 | −161.48640 | 0.042 | 0.6387 |
| VASP | r2scan+rvv10 | 600 | Li1Pd2Sn2Cl9 | 30.366 | 31 | −161.50237 | −0.081 | 0.4407 |
| VASP | r2scan+rvv10 | 600 | Li1Pd2Sn2Cl9 | 27.700 | 31 | −161.19508 | 0.651 | 1.5878 |
| VASP | r2scan+rvv10 | 600 | Li1Pd2Sn2Cl9 | 29.352 | 31 | −161.43519 | 0.108 | 0.7105 |
| VASP | r2scan+rvv10 | 600 | Li1Pd2Sn2Cl9 | 30.952 | 31 | −161.46770 | −0.094 | 0.3370 |
| VASP | r2scan+rvv10 | 600 | Li1Pd2Sn2Cl9 | 30.538 | 31 | −161.46984 | −0.060 | 0.4024 |
| VASP | r2scan+rvv10 | 600 | Li1Pd2Sn2Cl9 | 28.119 | 31 | −161.00208 | 0.790 | 1.8233 |
| VASP | r2scan+rvv10 | 600 | Li1Pd2Sn2Cl9 | 30.100 | 31 | −161.37405 | 0.103 | 0.6640 |
| VASP | r2scan+rvv10 | 600 | Li1Pd2Sn2Cl9 | 31.928 | 31 | −161.41830 | −0.094 | 0.2642 |
| VASP | r2scan+rvv10 | 600 | Li1Pd2Sn2Cl9 | 31.510 | 31 | −161.42024 | −0.065 | 0.3147 |
| VASP | r2scan+rvv10 | 600 | Li1Pd2Sn2Cl9 | 27.979 | 31 | −161.10212 | 0.759 | 1.2288 |
| VASP | r2scan+rvv10 | 600 | Li1Pd2Sn2Cl9 | 30.063 | 31 | −161.46240 | −0.002 | 0.4136 |
| VASP | r2scan+rvv10 | 600 | Li1Pd2Sn2Cl9 | 30.724 | 31 | −161.47497 | −0.087 | 0.3182 |
| VASP | r2scan+rvv10 | 600 | Li1Pd2Sn2Cl9 | 28.631 | 31 | −160.92465 | 0.923 | 2.0835 |
| VASP | r2scan+rvv10 | 600 | Li1Pd2Sn2Cl9 | 30.924 | 31 | −161.40332 | 0.045 | 0.5962 |
| VASP | r2scan+rvv10 | 600 | Li1Pd2Sn2Cl9 | 31.854 | 31 | −161.42523 | −0.071 | 0.3900 |
| VASP | r2scan+rvv10 | 600 | Li1Pd2Sn2Cl9 | 28.398 | 31 | −160.99808 | 0.784 | 2.0270 |
| VASP | r2scan+rvv10 | 600 | Li1Pd2Sn2Cl9 | 30.463 | 31 | −161.39785 | 0.078 | 0.6870 |
| VASP | r2scan+rvv10 | 600 | Li1Pd2Sn2Cl9 | 31.942 | 31 | −161.43352 | −0.082 | 0.3437 |
| VASP | r2scan+rvv10 | 600 | Li1Pd2Sn2Cl9 | 29.607 | 31 | −160.44862 | 1.192 | 3.1430 |
| VASP | r2scan+rvv10 | 600 | Li1Pd2Sn2Cl9 | 32.333 | 31 | −161.27200 | 0.100 | 0.6727 |
| VASP | r2scan+rvv10 | 600 | Li1Pd2Sn2Cl9 | 34.245 | 31 | −161.33213 | −0.067 | 0.2706 |
| VASP | r2scan+rvv10 | 600 | Li1Pd2Sn2Cl9 | 27.607 | 31 | −161.19647 | 0.615 | 1.6068 |
| VASP | r2scan+rvv10 | 600 | Li1Pd2Sn2Cl9 | 29.435 | 31 | −161.47708 | 0.025 | 0.5675 |
| VASP | r2scan+rvv10 | 600 | Li1Pd2Sn2Cl9 | 30.384 | 31 | −161.49693 | −0.094 | 0.3154 |
| VASP | r2scan+rvv10 | 600 | Li1Pd2Sn2Cl9 | 27.328 | 31 | −161.32496 | 0.589 | 0.5355 |
| VASP | r2scan+rvv10 | 600 | Li1Pd2Sn2Cl9 | 29.035 | 31 | −161.54265 | −0.009 | 0.2910 |
| VASP | r2scan+rvv10 | 600 | Li1Pd2Sn2Cl9 | 29.533 | 31 | −161.54967 | −0.087 | 0.2557 |
| VASP | r2scan+rvv10 | 600 | Li1Pd2Sn2Cl9 | 27.096 | 31 | −161.32495 | 0.596 | 0.7237 |
| VASP | r2scan+rvv10 | 600 | Li1Pd2Sn2Cl9 | 28.891 | 31 | −161.56222 | −0.045 | 0.3105 |
| VASP | r2scan+rvv10 | 600 | Li1Pd2Sn2Cl9 | 29.933 | 31 | −160.60132 | 1.075 | 2.9915 |
| VASP | r2scan+rvv10 | 600 | Li1Pd2Sn2Cl9 | 32.482 | 31 | −161.28863 | 0.099 | 0.7209 |
| VASP | r2scan+rvv10 | 600 | Li1Pd2Sn2Cl9 | 34.217 | 31 | −161.34070 | −0.064 | 0.3196 |
| VASP | r2scan+rvv10 | 600 | Li1Pd2Sn2Cl9 | 28.770 | 31 | −160.77201 | 0.951 | 2.6546 |
| VASP | r2scan+rvv10 | 600 | Li1Pd2Sn2Cl9 | 31.249 | 31 | −161.36939 | 0.041 | 0.6446 |
| VASP | r2scan+rvv10 | 600 | Li1Pd2Sn2Cl9 | 32.375 | 31 | −161.39993 | −0.073 | 0.3698 |
| VASP | r2scan+rvv10 | 600 | Li1Pd2Sn2Cl9 | 27.886 | 31 | −161.05116 | 0.750 | 1.7925 |
| VASP | r2scan+rvv10 | 600 | Li1Pd2Sn2Cl9 | 30.100 | 31 | −161.46201 | −0.037 | 0.4765 |
| VASP | r2scan+rvv10 | 600 | Li1Pd2Sn2Cl9 | 30.691 | 31 | −161.47274 | −0.102 | 0.3552 |
| VASP | r2scan+rvv10 | 600 | Li1Pd2Sn2Cl9 | 28.026 | 31 | −161.15354 | 0.694 | 1.2965 |
| VASP | r2scan+rvv10 | 600 | Li1Pd2Sn2Cl9 | 29.896 | 31 | −161.45209 | 0.057 | 0.4846 |
| VASP | r2scan+rvv10 | 600 | Li1Pd2Sn2Cl9 | 30.901 | 31 | −161.47388 | −0.075 | 0.3040 |
| VASP | r2scan+rvv10 | 600 | Li1Pd2Sn2Cl9 | 27.003 | 31 | −161.60705 | 0.290 | 0.5530 |
| VASP | r2scan+rvv10 | 600 | Li1Pd2Sn2Cl9 | 27.807 | 31 | −161.64806 | 0.056 | 0.3733 |
| VASP | r2scan+rvv10 | 600 | Li1Pd2Sn2Cl9 | 28.677 | 31 | −160.98592 | 0.861 | 1.8950 |
| VASP | r2scan+rvv10 | 600 | Li1Pd2Sn2Cl9 | 30.854 | 31 | −161.40585 | 0.043 | 0.5878 |
| VASP | r2scan+rvv10 | 600 | Li1Pd2Sn2Cl9 | 31.766 | 31 | −161.42665 | −0.067 | 0.3855 |
| VASP | r2scan+rvv10 | 600 | Li1Pd2Sn2Cl9 | 26.677 | 31 | −161.65147 | 0.294 | 0.6696 |
| VASP | r2scan+rvv10 | 600 | Li1Pd2Sn2Cl9 | 27.472 | 31 | −161.69020 | 0.054 | 0.4410 |
| VASP | r2scan+rvv10 | 600 | Li1Pd2Sn2Cl9 | 28.724 | 31 | −160.79037 | 0.945 | 2.4091 |
| VASP | r2scan+rvv10 | 600 | Li1Pd2Sn2Cl9 | 31.194 | 31 | −161.37610 | 0.031 | 0.6171 |
| VASP | r2scan+rvv10 | 600 | Li1Pd2Sn2Cl9 | 32.273 | 31 | −161.40406 | −0.083 | 0.3761 |
| VASP | r2scan+rvv10 | 600 | Li1Pd2Sn2Cl9 | 28.351 | 31 | −161.13810 | 0.740 | 1.2961 |
| VASP | r2scan+rvv10 | 600 | Li1Pd2Sn2Cl9 | 30.254 | 31 | −161.44721 | 0.067 | 0.5139 |
| VASP | r2scan+rvv10 | 600 | Li1Pd2Sn2Cl9 | 31.217 | 31 | −161.46804 | −0.062 | 0.3419 |
| VASP | r2scan+rvv10 | 600 | Li1Pd2Sn2Cl9 | 27.282 | 31 | −161.39015 | 0.473 | 1.0541 |
| VASP | r2scan+rvv10 | 600 | Li1Pd2Sn2Cl9 | 28.947 | 31 | −161.58131 | −0.062 | 0.2720 |
| VASP | r2scan+rvv10 | 600 | Li1Pd2Sn2Cl9 | 27.328 | 31 | −161.30368 | 0.580 | 1.2928 |
| VASP | r2scan+rvv10 | 600 | Li1Pd2Sn2Cl9 | 29.068 | 31 | −161.53570 | −0.018 | 0.5135 |
| VASP | r2scan+rvv10 | 600 | Li1Pd2Sn2Cl9 | 29.617 | 31 | −161.54425 | −0.096 | 0.3955 |
| VASP | r2scan+rvv10 | 600 | Li1Pd2Sn2Cl9 | 30.026 | 31 | −160.51931 | 1.100 | 3.1641 |
| VASP | r2scan+rvv10 | 600 | Li1Pd2Sn2Cl9 | 32.687 | 31 | −161.27806 | 0.091 | 0.6543 |
| VASP | r2scan+rvv10 | 600 | Li1Pd2Sn2Cl9 | 34.371 | 31 | −161.33068 | −0.059 | 0.2866 |
| VASP | r2scan+rvv10 | 600 | Li1Pd2Sn2Cl9 | 29.375 | 31 | −160.75080 | 0.951 | 2.7824 |
| VASP | r2scan+rvv10 | 600 | Li1Pd2Sn2Cl9 | 31.705 | 31 | −161.31002 | 0.111 | 0.7730 |
| VASP | r2scan+rvv10 | 600 | Li1Pd2Sn2Cl9 | 33.664 | 31 | −161.36252 | −0.077 | 0.3057 |
| VASP | r2scan+rvv10 | 600 | Li1Pd2Sn2Cl9 | 33.250 | 31 | −161.36436 | −0.060 | 0.3595 |
| VASP | r2scan+rvv10 | 600 | Li1Pd2Sn2Cl9 | 29.003 | 31 | −160.76997 | 1.032 | 2.6071 |
| VASP | r2scan+rvv10 | 600 | Li1Pd2Sn2Cl9 | 31.501 | 31 | −161.36711 | 0.039 | 0.6596 |
| VASP | r2scan+rvv10 | 600 | Li1Pd2Sn2Cl9 | 32.491 | 31 | −161.39242 | −0.068 | 0.4123 |
| VASP | r2scan+rvv10 | 600 | Li1Pd2Sn2Cl9 | 27.961 | 31 | −161.64128 | 0.007 | 0.2962 |
| VASP | r2scan+rvv10 | 600 | Li1Pd2Sn2Cl9 | 28.286 | 31 | −161.64704 | −0.054 | 0.2658 |
| VASP | r2scan+rvv10 | 600 | Li1Pd2Sn2Cl9 | 28.626 | 31 | −161.60102 | −0.000 | 0.3666 |
| VASP | r2scan+rvv10 | 600 | Li1Pd2Sn2Cl9 | 31.059 | 31 | −161.46850 | −0.047 | 0.3741 |
| VASP | r2scan+rvv10 | 600 | Li1Pd2Sn2Cl9 | 28.738 | 31 | −161.52871 | 0.052 | 0.5433 |
| VASP | r2scan+rvv10 | 600 | Li1Pd2Sn2Cl9 | 29.286 | 31 | −161.54672 | −0.047 | 0.4143 |
| VASP | r2scan+rvv10 | 600 | Li1Pd2Sn2Cl9 | 31.389 | 31 | −161.43562 | −0.039 | 0.4393 |
| VASP | r2scan+rvv10 | 600 | Li1Pd2Sn2Cl9 | 34.812 | 31 | −161.32426 | −0.079 | 0.2421 |
| VASP | r2scan+rvv10 | 600 | Li1Pd2Sn2Cl9 | 35.166 | 31 | −161.32062 | −0.079 | 0.2380 |
| VASP | r2scan+rvv10 | 600 | Li1Pd2Sn2Cl9 | 34.947 | 31 | −161.32349 | −0.076 | 0.2505 |
| VASP | r2scan+rvv10 | 600 | Li1Pd2Sn2Cl9 | 34.278 | 31 | −161.32736 | −0.051 | 0.3085 |
| VASP | r2scan+rvv10 | 600 | Li1Pd2Sn2Cl9 | 36.427 | 31 | −161.29578 | −0.084 | 0.2202 |
| VASP | r2scan+rvv10 | 600 | Li1Pd2Sn2Cl9 | 36.129 | 31 | −161.30133 | −0.085 | 0.2288 |
| VASP | r2scan+rvv10 | 600 | Li1Pd2Sn2Cl9 | 34.822 | 31 | −161.31424 | −0.052 | 0.3151 |
